# A shear to the peak of the stress for S10: In3Ag3N4O16

Its self-consistent runs, the preliminary ones and those for corrections included. Energies and band edges depend on the cutoff and k-points, and different programs and functionals share no zero. A gap that is reported also takes in k-points off these meshes
| Program | Functional | Cutoff (eV) | Cell | Å³/atom | k-points | Energy (eV) | Band edges on its mesh (eV) | Pressure (GPa) | Largest force (eV/Å) |
| --- | --- | --- | --- | --- | --- | --- | --- | --- | --- |
| Our DFT code | r2scan+rvv10 | 500 | Ag3In3N4O16 | 12.323 | 18 | −50243.33864 | 6.4616 8.3251 | −0.001 | 0.0060 |
| Our DFT code | r2scan+rvv10 | 500 | Ag3In3N4O16 | 12.323 | 67 | −50243.33861 | 6.4602 8.3251 | −0.001 | 0.0060 |
| Our DFT code | r2scan+rvv10 | 500 | Ag3In3N4O16 | 12.323 | 30 | −50243.33681 | 6.4834 8.3376 | 0.078 | 0.0019 |
| Our DFT code | r2scan+rvv10 | 500 | Ag3In3N4O16 | 12.447 | 30 | −50243.32777 | 6.3492 8.1723 | −0.575 | 0.0023 |
| Our DFT code | r2scan+rvv10 | 500 | Ag3In3N4O16 | 12.447 | 30 | −50243.32338 | 6.3450 8.1504 | −0.761 | 0.0006 |
| Our DFT code | r2scan+rvv10 | 500 | Ag3In3N4O16 | 12.447 | 30 | −50243.33216 | 6.3335 8.1720 | −0.424 | 0.0007 |
| Our DFT code | r2scan+rvv10 | 500 | Ag3In3N4O16 | 12.323 | 30 | −50243.33600 | 6.4685 8.3363 | 0.023 | 0.0004 |
| Our DFT code | r2scan+rvv10 | 500 | Ag3In3N4O16 | 12.323 | 30 | −50243.33435 | 6.4857 8.3368 | 0.105 | 0.0019 |
| Our DFT code | r2scan+rvv10 | 500 | Ag3In3N4O16 | 12.339 | 30 | −50243.33720 | 6.4605 8.3164 | −0.004 | 0.0024 |
| Our DFT code | r2scan+rvv10 | 500 | Ag3In3N4O16 | 12.337 | 30 | −50243.33719 | 6.4625 8.3181 | 0.001 | 0.0013 |
| Our DFT code | r2scan+rvv10 | 500 | Ag3In3N4O16 | 12.380 | 30 | −50243.31724 | 6.4554 8.2954 | −0.017 | 0.0023 |
| Our DFT code | r2scan+rvv10 | 500 | Ag3In3N4O16 | 12.380 | 30 | −50243.31728 | 6.4554 8.2952 | −0.002 | 0.0009 |
| Our DFT code | r2scan+rvv10 | 500 | Ag3In3N4O16 | 12.377 | 30 | −50243.31727 | 6.4583 8.2985 | 0.002 | 0.0015 |
| Our DFT code | r2scan+rvv10 | 500 | Ag3In3N4O16 | 12.431 | 30 | −50243.33272 | 6.3639 8.2050 | −0.502 | 0.0020 |
| Our DFT code | r2scan+rvv10 | 500 | Ag3In3N4O16 | 12.377 | 30 | −50243.35463 | 6.4561 8.2711 | −0.198 | 0.0017 |
| Our DFT code | r2scan+rvv10 | 500 | Ag3In3N4O16 | 12.323 | 30 | −50243.35659 | 6.5329 8.3395 | −0.028 | 0.0014 |
| Our DFT code | r2scan+rvv10 | 500 | Ag3In3N4O16 | 12.328 | 30 | −50243.35677 | 6.5251 8.3348 | −0.018 | 0.0019 |
| Our DFT code | r2scan+rvv10 | 500 | Ag3In3N4O16 | 12.326 | 30 | −50243.35679 | 6.5272 8.3385 | −0.002 | 0.0012 |
| Our DFT code | r2scan+rvv10 | 500 | Ag3In3N4O16 | 12.358 | 30 | −50243.32991 | 6.4610 8.3091 | 0.006 | 0.0020 |
| Our DFT code | r2scan+rvv10 | 500 | Ag3In3N4O16 | 12.359 | 30 | −50243.32991 | 6.4603 8.3077 | 0.003 | 0.0009 |
| Our DFT code | r2scan+rvv10 | 500 | Ag3In3N4O16 | 12.404 | 30 | −50243.29373 | 6.4510 8.2815 | −0.028 | 0.0023 |
| Our DFT code | r2scan+rvv10 | 500 | Ag3In3N4O16 | 12.399 | 30 | −50243.29381 | 6.4591 8.2913 | −0.007 | 0.0013 |
| Our DFT code | r2scan+rvv10 | 500 | Ag3In3N4O16 | 12.397 | 30 | −50243.33612 | 6.4017 8.2506 | −0.405 | 0.0011 |
| Our DFT code | r2scan+rvv10 | 500 | Ag3In3N4O16 | 12.362 | 30 | −50243.34243 | 6.4923 8.2917 | −0.185 | 0.0019 |
| Our DFT code | r2scan+rvv10 | 500 | Ag3In3N4O16 | 12.364 | 30 | −50243.35106 | 6.4721 8.2938 | −0.130 | 0.0020 |
| Our DFT code | r2scan+rvv10 | 500 | Ag3In3N4O16 | 12.324 | 30 | −50243.35198 | 6.5198 8.3447 | −0.020 | 0.0019 |
| Our DFT code | r2scan+rvv10 | 500 | Ag3In3N4O16 | 12.322 | 30 | −50243.35200 | 6.5231 8.3476 | −0.001 | 0.0015 |
| Our DFT code | r2scan+rvv10 | 500 | Ag3In3N4O16 | 12.368 | 30 | −50243.32419 | 6.4598 8.3029 | 0.004 | 0.0018 |
| Our DFT code | r2scan+rvv10 | 500 | Ag3In3N4O16 | 12.370 | 30 | −50243.32419 | 6.4570 8.3002 | −0.003 | 0.0011 |
| Our DFT code | r2scan+rvv10 | 500 | Ag3In3N4O16 | 12.369 | 30 | −50243.32418 | 6.4586 8.3018 | 0.000 | 0.0004 |
| Our DFT code | r2scan+rvv10 | 500 | Ag3In3N4O16 | 12.390 | 30 | −50243.30631 | 6.4565 8.2911 | −0.005 | 0.0017 |
| Our DFT code | r2scan+rvv10 | 500 | Ag3In3N4O16 | 12.389 | 30 | −50243.30632 | 6.4577 8.2924 | 0.000 | 0.0018 |
